# Thermodynamic integration for F2-1: KY6AgAuBr21

Its self-consistent runs, the preliminary ones and those for corrections included. Energies and band edges depend on the cutoff and k-points, and different programs and functionals share no zero
| Program | Functional | Cutoff (eV) | Cell | Å³/atom | k-points | Energy (eV) | Pressure (GPa) | Largest force (eV/Å) |
| --- | --- | --- | --- | --- | --- | --- | --- | --- |
| VASP | r2scan+rvv10 | 600 | K2Ag2Y12Au2Br42 | 33.520 | 6 | −1053.85760 | 0.024 | 0.0274 |
| VASP | r2scan+rvv10 | 600 | K4Ag4Y24Au4Br84 | 36.439 | 2 | −2084.22464 | −0.509 | 2.5335 |
| VASP | r2scan+rvv10 | 600 | K4Ag4Y24Au4Br84 | 36.622 | 2 | −2088.55387 | −0.164 | 2.3859 |
| VASP | r2scan+rvv10 | 600 | K2Ag2Y12Au2Br42 | 37.039 | 3 | −1035.71386 | 0.298 | 2.6402 |
| VASP | r2scan+rvv10 | 600 | K4Ag4Y24Au4Br84 | 34.283 | 2 | −2103.43978 | 0.039 | 1.2042 |
| VASP | r2scan+rvv10 | 600 | K4Ag4Y24Au4Br84 | 39.885 | 2 | −2061.75161 | −0.246 | 4.5644 |
| VASP | r2scan+rvv10 | 600 | K4Ag4Y24Au4Br84 | 38.306 | 2 | −2070.62286 | 0.218 | 5.2515 |
| VASP | r2scan+rvv10 | 600 | K2Ag2Y12Au2Br42 | 37.355 | 3 | −1045.25866 | −1.284 | 2.6545 |
| VASP | r2scan+rvv10 | 600 | K4Ag4Y24Au4Br84 | 35.551 | 2 | −2097.56349 | −0.089 | 2.6043 |
| VASP | r2scan+rvv10 | 600 | K4Ag4Y24Au4Br84 | 39.501 | 2 | −2075.91393 | −0.136 | 3.9752 |
| VASP | r2scan+rvv10 | 600 | K4Ag4Y24Au4Br84 | 35.919 | 2 | −2096.25855 | −0.585 | 2.0498 |
| VASP | r2scan+rvv10 | 600 | K2Ag2Y12Au2Br42 | 34.655 | 3 | −1051.34936 | −0.446 | 1.0165 |
| VASP | r2scan+rvv10 | 600 | K4Ag4Y24Au4Br84 | 34.966 | 2 | −2099.50818 | 0.186 | 1.6132 |
| VASP | r2scan+rvv10 | 600 | K4Ag4Y24Au4Br84 | 40.102 | 2 | −2062.40025 | −0.478 | 3.4177 |
